# Optical properties: Ba2Ge3Br16, polymorph S7

The nominal charges in Ba2Ge3Br16 are Ba +2, Ge +4 and Br -1.

Optical properties of Ba2Ge3Br16 in polymorph S7
Structure: S7 (P1), 42 atoms
Method: independent electrons in r²SCAN+rVV10, shifted by 0.80 eV to HSE06's gap
Left out: excitons, local fields (not in the ±; a field response has them), transitions that need a phonon, spin–orbit coupling in the spectrum, bands over 24 eV up
Not converged: absorption just above the edge, and so its onset and a film's efficiency


VASP, diagonal of the static dielectric tensor before the shift (principal values and birefringence use the whole tensor)
     E(ev)        X           Y           Z
    0.000000    3.636358    3.608956    3.592831

VASP, HSE06's levels at the band edges (eV)
 k-point     4 :       0.5000    0.5000    0.0000
  band No.  band energies     occupation
    173      -1.3157      2.00000
    174      -1.2387      2.00000
    175       2.3911      0.00000
    176       2.4893      0.00000
 k-point     1 :       0.0000    0.0000    0.0000
  band No.  band energies     occupation
    173      -1.3411      2.00000
    174      -1.2727      2.00000
    175       2.2564      0.00000
    176       2.3996      0.00000

Direct transitions in r²SCAN+rVV10, with oscillator strengths f along x, y, z
lowest: 2.725 eV at Γ, (Br p 98%) → (Br p 55% and Ge s 33%), f = 0.0714, 0.0012, 0.1023

First and highest prominent peaks of the mean ε₂ below 14 eV
4.72 eV: 1.68, Br p → Br p 56% and Br p → Ge s 33%
7.56 eV: 7.50, Br p → Br p 33% and Br p → Ge p 19%
10.60 eV: 4.53, Br p → Br d 24% and Br p → Br p 23%

Highest prominent peak of the loss function below 25 eV
22.9 eV: 2.98
the last 2 eV aren't reliable (no local fields, and the bands are running out)

Colour of daylight after 10 µm (CIELAB)
after the shift: L* 100, a* 0, b* 0
with no shift: L* 100, a* -20, b* 45

Values (± is the change between k-meshes, and at least the last digit)
Gap in r²SCAN+rVV10 (eV): 2.69
Gap in HSE06 (eV): 3.50 ± 0.01
Least direct gap after the shift (eV): 3.53 ± 0.01
Gap in HSE06 with r²SCAN's spin–orbit change (eV): 3.45 ± 0.01
Mean electronic permittivity after the shift: 3.36 ± 0.01
Most that the missing bands could add to it, by the sum rule: 0.10
Mean permittivity with no shift: 3.61
Mean index at 589 nm: 1.885 ± 0.003
Birefringence at 589 nm without local fields: 0.011 ± 0.001
Abbe number: 22 ± 1
Energy at which absorption first reaches 1 per µm (eV): 3.57 ± 0.04
Absorption 0.5 eV above the least direct gap (1/µm): 6.9 ± 0.9
Exciton's radius in the hydrogen model (Å): 1.7 (under the model's least radius, 8; binding: no value)
Ideal solar efficiency of a 500 nm film (%): 1.0 ± 0.1
Solar limit of a perfect absorber with the same gap (%): 1.3 ± 0.1

Wall time and hardware
Rough PBE steps, only to start the orbitals (for the spectrum), in VASP at 600 eV, 42 atoms of S7 (P1), 4 k-points, 212 bands: 392 s on 16 CPU cores (Intel(R) Xeon(R) Processor)
r²SCAN+rVV10, self-consistent (for the spectrum), in VASP at 600 eV, 42 atoms of S7 (P1), 4 k-points, 212 bands: 788 s on 16 CPU cores (Intel(R) Xeon(R) Processor)
r²SCAN+rVV10, dielectric function at the held density (for the spectrum), in VASP at 600 eV, 42 atoms of S7 (P1), 4 k-points, 592 bands: 1099 s on 16 CPU cores (Intel(R) Xeon(R) Processor)
r²SCAN+rVV10, dielectric function at the held density (for the spectrum), in VASP at 600 eV, 42 atoms of S7 (P1), 10 k-points, 592 bands: 2231 s on 16 CPU cores (Intel(R) Xeon(R) Processor)
r²SCAN+rVV10, dipoles at single k-points at the held density (for the spectrum), in VASP at 600 eV, 42 atoms of S7 (P1), 2 k-points, 224 bands: 539 s on 16 CPU cores (Intel(R) Xeon(R) Processor)
Rough PBE steps, only to start the orbitals (for HSE06's gap), in VASP at 500 eV, 42 atoms of S7 (P1), 4 k-points, 212 bands: 154 s on 16 CPU cores (Intel(R) Xeon(R) Processor)
r²SCAN, self-consistent (for HSE06's gap), in VASP at 500 eV, 42 atoms of S7 (P1), 4 k-points, 212 bands: 230 s on 16 CPU cores (Intel(R) Xeon(R) Processor)
r²SCAN, continued with the band edges' points (for HSE06's gap), in VASP at 500 eV, 42 atoms of S7 (P1), 5 k-points, 212 bands: 433 s on 16 CPU cores (Intel(R) Xeon(R) Processor)
HSE06, self-consistent from converged r²SCAN orbitals (for HSE06's gap), in VASP at 500 eV, 42 atoms of S7 (P1), 5 k-points, 192 bands: 2113 s on 16 CPU cores (Intel(R) Xeon(R) Processor)
Rough PBE steps, only to start the orbitals (for the error bar of HSE06's gap), in VASP at 500 eV, 42 atoms of S7 (P1), 1 k-point, 212 bands: 55 s on 16 CPU cores (AMD EPYC)
r²SCAN, self-consistent (for the error bar of HSE06's gap), in VASP at 500 eV, 42 atoms of S7 (P1), 1 k-point, 212 bands: 92 s on 16 CPU cores (AMD EPYC)
r²SCAN, continued with the band edges' points (for the error bar of HSE06's gap), in VASP at 500 eV, 42 atoms of S7 (P1), 2 k-points, 212 bands: 203 s on 16 CPU cores (AMD EPYC)
HSE06, self-consistent from converged r²SCAN orbitals (for the error bar of HSE06's gap), in VASP at 500 eV, 42 atoms of S7 (P1), 2 k-points, 184 bands: 403 s on 16 CPU cores (AMD EPYC)
Rough PBE steps, only to start the orbitals (for the spin–orbit change), in VASP at 500 eV, 42 atoms of S7 (P1), 4 k-points, 212 bands: 160 s on 16 CPU cores (Intel(R) Xeon(R) Processor)
r²SCAN, self-consistent (for the spin–orbit change), in VASP at 500 eV, 42 atoms of S7 (P1), 4 k-points, 212 bands: 233 s on 16 CPU cores (Intel(R) Xeon(R) Processor)
r²SCAN, continued with the band edges' points (for the spin–orbit change), in VASP at 500 eV, 42 atoms of S7 (P1), 5 k-points, 212 bands: 366 s on 16 CPU cores (Intel(R) Xeon(R) Processor)
Rough PBE steps, only to start the orbitals of spinors (for the spin–orbit change), in VASP at 500 eV, 42 atoms of S7 (P1), 4 k-points, 424 bands: 858 s on 16 CPU cores (Intel(R) Xeon(R) Processor)
r²SCAN with spin–orbit coupling, self-consistent (for the spin–orbit change), in VASP at 500 eV, 42 atoms of S7 (P1), 4 k-points, 424 bands: 2342 s on 16 CPU cores (Intel(R) Xeon(R) Processor)
r²SCAN with spin–orbit coupling, continued with the band edges' points (for the spin–orbit change), in VASP at 500 eV, 42 atoms of S7 (P1), 5 k-points, 424 bands: 1819 s on 16 CPU cores (Intel(R) Xeon(R) Processor)

Further known sources of error: the limited number of empty bands; the electrons' incomplete convergence.
